# A pull to the peak of the stress for S2: TlPPo3

Its self-consistent runs, the preliminary ones and those for corrections included. Energies and band edges depend on the program, functional, cutoff and k-points
| Program | Functional | Cutoff (eV) | Cell | Å³/atom | k-points | Energy (eV) | Pressure (GPa) | Largest force (eV/Å) |
| --- | --- | --- | --- | --- | --- | --- | --- | --- |
| Our DFT code | r2scan+rvv10 | 500 | Tl8P8Po24 | 34.294 | 19 | −503358.79270 | −0.962 | 0.0081 |
| Our DFT code | r2scan+rvv10 | 500 | Tl8P8Po24 | 34.174 | 19 | −503358.73245 | −0.009 | 0.0045 |
| Our DFT code | r2scan+rvv10 | 500 | Tl8P8Po24 | 34.197 | 38 | −503358.75510 | 0.000 | 0.0048 |
| Our DFT code | r2scan+rvv10 | 500 | Tl8P8Po24 | 34.346 | 31 | −503358.70040 | −0.045 | 0.0010 |
| Our DFT code | r2scan+rvv10 | 500 | Tl8P8Po24 | 34.690 | 31 | −503358.68569 | −0.438 | 0.0011 |
| Our DFT code | r2scan+rvv10 | 500 | Tl8P8Po24 | 34.690 | 31 | −503358.68828 | −0.327 | 0.0011 |
| Our DFT code | r2scan+rvv10 | 500 | Tl8P8Po24 | 34.344 | 31 | −503358.69999 | −0.105 | 0.0015 |
| Our DFT code | r2scan+rvv10 | 500 | Tl8P8Po24 | 34.344 | 31 | −503358.70038 | −0.073 | 0.0018 |
| Our DFT code | r2scan+rvv10 | 500 | Tl8P8Po24 | 34.344 | 31 | −503358.69458 | −0.039 | 0.0016 |
| Our DFT code | r2scan+rvv10 | 500 | Tl8P8Po24 | 34.436 | 31 | −503358.70660 | −0.176 | 0.0014 |
| Our DFT code | r2scan+rvv10 | 500 | Tl8P8Po24 | 34.439 | 31 | −503358.70660 | −0.176 | 0.0005 |
| Our DFT code | r2scan+rvv10 | 500 | Tl8P8Po24 | 35.135 | 31 | −503358.43878 | −0.539 | 0.0007 |
| Our DFT code | r2scan+rvv10 | 500 | Tl8P8Po24 | 35.069 | 31 | −503358.44678 | −0.453 | 0.0008 |
| Our DFT code | r2scan+rvv10 | 500 | Tl8P8Po24 | 35.047 | 31 | −503358.44716 | −0.442 | 0.0011 |
| Our DFT code | r2scan+rvv10 | 500 | Tl8P8Po24 | 34.676 | 31 | −503358.64130 | −0.332 | 0.0014 |
| Our DFT code | r2scan+rvv10 | 500 | Tl8P8Po24 | 34.663 | 31 | −503358.64313 | −0.304 | 0.0008 |
| Our DFT code | r2scan+rvv10 | 500 | Tl8P8Po24 | 34.883 | 31 | −503358.55201 | −0.396 | 0.0013 |
| Our DFT code | r2scan+rvv10 | 500 | Tl8P8Po24 | 34.881 | 31 | −503358.55206 | −0.399 | 0.0011 |
| Our DFT code | r2scan+rvv10 | 500 | Tl8P8Po24 | 35.096 | 31 | −503358.44505 | −0.463 | 0.0016 |
| Our DFT code | r2scan+rvv10 | 500 | Tl8P8Po24 | 35.067 | 31 | −503358.44654 | −0.455 | 0.0006 |
| Our DFT code | r2scan+rvv10 | 500 | Tl8P8Po24 | 35.020 | 31 | −503358.44699 | −0.430 | 0.0013 |
| Our DFT code | r2scan+rvv10 | 500 | Tl8P8Po24 | 35.049 | 31 | −503358.44705 | −0.445 | 0.0007 |
| Our DFT code | r2scan+rvv10 | 500 | Tl8P8Po24 | 35.213 | 31 | −503358.33144 | −0.450 | 0.0013 |
| Our DFT code | r2scan+rvv10 | 500 | Tl8P8Po24 | 35.267 | 31 | −503358.33409 | −0.484 | 0.0012 |
| Our DFT code | r2scan+rvv10 | 500 | Tl8P8Po24 | 35.482 | 31 | −503358.21171 | −0.497 | 0.0013 |
| Our DFT code | r2scan+rvv10 | 500 | Tl8P8Po24 | 35.489 | 31 | −503358.21147 | −0.509 | 0.0024 |
| Our DFT code | r2scan+rvv10 | 500 | Tl8P8Po24 | 35.708 | 31 | −503358.08398 | −0.516 | 0.0012 |
| Our DFT code | r2scan+rvv10 | 500 | Tl8P8Po24 | 35.924 | 31 | −503357.95577 | −0.508 | 0.0022 |
| Our DFT code | r2scan+rvv10 | 500 | Tl8P8Po24 | 35.935 | 31 | −503357.95720 | −0.515 | 0.0009 |
| Our DFT code | r2scan+rvv10 | 500 | Tl8P8Po24 | 36.158 | 31 | −503357.83178 | −0.503 | 0.0016 |
| Our DFT code | r2scan+rvv10 | 500 | Tl8P8Po24 | 36.152 | 31 | −503357.83338 | −0.498 | 0.0013 |
